# Thermoelectric transport: KRb3Ca6Au2F18, polymorph S5

The nominal charges in KRb3Ca6Au2F18 are K +1, Rb +1, Ca +2, Au +1 and F -1.

Seebeck coefficient from the bands alone at 300 K, by net doping, for S5 with a gap of 6.24 eV, in μV/K (VASP, r²SCAN without spin–orbit coupling; BoltzTraP2; ± is the largest change with a tenth of the k-points left out)
| State | Carriers | 10¹⁸ per cm³ | 10¹⁹ | 10²⁰ | 10¹⁹, with the rate following the density of states |
| --- | --- | --- | --- | --- | --- |
| S5 | holes | +636 | +437 ± 3 | +241 | +465 |
| S5 | electrons (too heavy for band transport) | −643 | −444 ± 1 | −247 | −442 |

No power factor or zT
Neither is given for holes and electrons, since their scattering wasn't calculated.
